# Phonons of SmEu in DFT: Yb8Sm4Eu15

Calculated with VASP (r²SCAN+rVV10) and phonopy.

## The displacements

| Run | Atom | Displacement (Å) | Energy above the undisplaced cell (meV) | Restoring force over displacement (eV/Å²) | Electronic steps |
| --- | --- | --- | --- | --- | --- |
| 1 | Eu 1 | −0.0144 0.0048 −0.0130 | 1.26 | 2.155 | 43 |
| 2 | Sm 17 | −0.0144 0.0048 −0.0130 | 1.84 | 3.560 | 43 |
| 3 | Eu 1 | 0.0144 −0.0048 0.0130 | 0.26 | 2.171 | 43 |
| 4 | Sm 17 | 0.0144 −0.0048 0.0130 | 0.26 | 3.598 | 42 |

## The run that the report quotes

```
DAV:  36    -0.109490258123E+04   -0.39156E-05   -0.75952E-05 17424   0.114E-02    0.252E-02
DAV:  37    -0.109490258459E+04   -0.33604E-05   -0.53539E-05 16712   0.108E-02    0.204E-02
DAV:  38    -0.109490258698E+04   -0.23826E-05   -0.37101E-05 14744   0.837E-03    0.144E-02
DAV:  39    -0.109490258811E+04   -0.11358E-05   -0.26331E-05 14432   0.762E-03    0.119E-02
DAV:  40    -0.109490258873E+04   -0.61980E-06   -0.18472E-05 14248   0.651E-03    0.765E-03
DAV:  41    -0.109490258995E+04   -0.12152E-05   -0.13130E-05 13968   0.564E-03    0.436E-03
DAV:  42    -0.109490259047E+04   -0.52363E-06   -0.92221E-06 13472   0.457E-03
   1 F= -.10949026E+04 E0= -.10948117E+04  d E =-.181775E+00  mag=   119.6046
```

```
  FREE ENERGIE OF THE ION-ELECTRON SYSTEM (eV)
  ---------------------------------------------------
  free  energy   TOTEN  =     -1094.90259047 eV

  energy  without entropy=    -1094.72081584  energy(sigma->0) =    -1094.81170315
 POSITION                                       TOTAL-FORCE (eV/Angst)
 -----------------------------------------------------------------------------------
     -3.75741     -1.89073     -6.24316        -0.049053      0.016272      0.002232
    -15.08733     -1.88592     -6.25615         0.008464     -0.000414      0.055275
    -11.31550     -1.88592     -6.25615         0.000956     -0.000266      0.053574
     -7.54367     -1.88592     -6.25615         0.008332     -0.000427      0.055057
    -11.31550     -5.65775     -6.25615         0.001448     -0.002874      0.055109
     -7.54367     -5.65775     -6.25615        -0.002495     -0.001345      0.051741
    -11.31550      1.88592     -6.25615         0.001436     -0.002609      0.055188
     -7.54367      1.88592     -6.25615        -0.003908      0.003548      0.051586
     -9.42958     -7.54367     -3.93453         0.009058      0.009294     -0.041109
    -13.20142     -0.00000     -3.93453        -0.000163      0.000476     -0.053892
     -9.42958     -0.00000     -3.93453         0.000661     -0.000259     -0.053281
     -5.65775     -0.00000     -3.93453         0.001443     -0.001548     -0.053784
     -9.42958     -3.77183     -3.93453         0.000475     -0.000172     -0.052947
     -5.65775     -3.77183     -3.93453        -0.002362     -0.002133     -0.049660
     -9.42958      3.77183     -3.93453         0.012805     -0.012916     -0.036935
    -13.20142     -3.77183     -3.93453         0.000319     -0.000608     -0.053528
     -3.77183     -1.88592     -1.36655        -0.000243     -0.000242      0.031016
     -7.54367      5.65775     -1.36655        -0.000149      0.000077      0.033942
    -11.31550     -1.88592     -1.36655         0.000148      0.000029      0.032498
     -7.54367     -1.88592     -1.36655        -0.000460     -0.000207      0.032970
     -3.77183      1.88592     -1.36655         0.000068      0.000137      0.033150
     -7.54367     -5.65775     -1.36655        -0.000182     -0.000416      0.031086
    -11.31550      1.88592     -1.36655        -0.000229     -0.000210      0.033760
     -7.54367      1.88592     -1.36655        -0.000917      0.000648      0.032225
     -9.42958     -7.54367     -8.82414        -0.000493     -0.001590     -0.030698
    -13.20142      0.00000     -8.82414         0.000347      0.000747     -0.032620
     -9.42958      0.00000     -8.82414         0.001326     -0.000452     -0.032546
    -13.20142     -7.54367     -8.82414         0.006102     -0.005352     -0.024842
     -9.42958     -3.77183     -8.82414         0.000826      0.000195     -0.032482
     -5.65775     -3.77183     -8.82414         0.004904      0.003860     -0.026570
    -16.97325     -3.77183     -8.82414         0.000817     -0.000175     -0.032740
    -13.20142     -3.77183     -8.82414         0.000720     -0.001068     -0.032775
 -----------------------------------------------------------------------------------
    total drift:                                0.000018      0.000272     -0.000111
```

## Frequencies at the wave vectors that the supercell holds, in THz

(0.000, 0.500, 0.500): 1.30 1.30 1.45 1.45 1.71 1.71 1.76 1.76 2.35 2.35 3.05 3.05

(−0.250, −0.250, 0.500): 1.34 1.37 1.66 1.69 1.76 1.78 2.20 2.27 2.34 2.71 2.96 3.07

(−0.250, 0.250, 0.000): 1.45 1.48 1.57 1.64 1.89 1.98 2.08 2.12 2.46 2.66 2.97 3.07

(0.500, 0.500, 0.000): 1.94 1.94 2.19 2.20 2.27 2.27 2.51 2.53 2.80 2.81 3.26 3.26
